# Local structure and the atoms' vibrations: MgCu2Se3O8, polymorph S4

The nominal charges in MgCu2Se3O8 are Mg +2, Cu +1, Se +4 and O -2.

Local structure and the atoms' vibrations of polymorph S4: near contacts, from the learned potential's harmonic phonons
| Pair | Contacts in the primitive cell | Mean length (Å) | Static variance (Å²) | Thermal σ² at 20 K (Å²) | At 300 K | Range of lengths (Å) | Range of σ² at 300 K |
| --- | --- | --- | --- | --- | --- | --- | --- |
| Mg–O | 24 | 2.102 | 0.0039 | 0.0045 | 0.0082 | 2.026 to 2.296 | 0.0055 to 0.0192 |
| Cu–O | 16 | 1.901 | 0.0014 | 0.0027 | 0.0037 | 1.835 to 1.972 | 0.0028 to 0.0053 |
| Se–O | 36 | 1.715 | 0.0052 | 0.0018 | 0.0020 | 1.634 to 1.897 | 0.0015 to 0.0040 |

The atoms' vibrations in S4, where β is the reduced partition function ratio for a nominal isotope one unit heavier than the element's mean mass
| Element | Kinetic energy at 300 K (meV) | Mean force constant (N/m) | 1000 ln β per mass unit at 300 K | At 600 K |
| --- | --- | --- | --- | --- |
| O | 55.68 | 253 | 38.47 | 10.82 |
| Mg | 45.61 | 138 | 10.44 | 2.71 |
| Cu | 41.31 | 136 | 1.52 | 0.40 |
| Se | 46.58 | 569 | 3.78 | 1.05 |

Limits and warnings
The motion is harmonic, so the peaks are symmetric. These values have no error bar of their own.
With the force constants interpolated between the supercell's own wave vectors, S4 has imaginary modes down to 0.23i THz, which are left out of any sum that meets them. At q = (0, −1/8, −1/8) in the conventional cell's reciprocal axes, interpolation gives 0.23i THz, and a supercell that holds that wave vector gives 0.35 THz. So that mode is an artefact of the interpolation.
For Mg in S4 43% of the rms force isn't harmonic at 600 K, so that element's motion is rough from there.
No separate long-range electric term is added to the phonons, so the splitting of longitudinal from transverse optical modes is missing at Γ and rough near it.

Wall time and hardware
The phonons, the pair distributions and the neutron spectra together, in the learned potential, for S4 (56 atoms in the cell): 135 s on one H100 and 20 CPU cores, both shared with up to five other calculations.
